# Thermal expansion and heat capacity: Ga3CoCl6, polymorph S8

The nominal charges in Ga3CoCl6 are Ga +1, Co +3 and Cl -1.

Thermal expansion and heat capacity of polymorph S8, from harmonic phonons in the learned potential
Polymorph S8's values are those of ordering S8 (P1, 40 atoms) alone. It stands for 100% of the weight at 300 K, which is its own and that of any other orderings that weren't calculated and are assigned to it. It is periodic, so disorder among the sites isn't included.
| At 300 K | Value | Error bar | The bar covers |
| --- | --- | --- | --- |
| Volume expansion, first order (10⁻⁶/K) | 44.2 | ±4.9 | supercell, mesh and strain; the two theories |
| Volume expansion, quasi-harmonic over volume (10⁻⁶/K) | 48.8 | ±4.7 | the two theories; the fit's range |
| Grüneisen parameter, αBV/Cv | 0.63 | ±0.07 | supercell, mesh and strain; the two theories |
| Cp (J/(K mol of atoms)) | 23.32 | ±0.05 | supercell, mesh and strain; the expansion's bar |
| Vibrational entropy (J/(K mol of atoms)) | 34.69 | ±0.01 | supercell, mesh and strain |
| Static bulk modulus (GPa) | 22.5 | ±0.1 | supercell, mesh and strain |
| Bulk modulus, quasi-harmonic over volume (GPa) | 21.0 | ±0.3 | the fit's range |
| Cp (J/(g K)) | 0.485 | ±0.001 | supercell, mesh and strain; the expansion's bar |
| Debye temperature of the hot limit, from the mean square frequency (K) | 381 | not calculated | nothing |

Linear expansion of S8 at 300 K, to first order (10⁻⁶/K)
| Run | Along a | Along b | Along c | Least principal value | Middle | Greatest |
| --- | --- | --- | --- | --- | --- | --- |
| Main | 20.5 | 6.5 | 15.6 | 1.8 | 18.8 | 23.6 |
| Repeated with other settings | 18.2 | 9.2 | 16.7 | 4.8 | 18.2 | 22.6 |

Against temperature
| T (K) | Volume expansion, first order (10⁻⁶/K) | Volume expansion, quasi-harmonic over volume (10⁻⁶/K) | Cp, first order (J/(g K)) | Bulk modulus, quasi-harmonic over volume (GPa) |
| --- | --- | --- | --- | --- |
| 100 | 28.2 | 30.9 | 0.316 | 21.9 |
| 200 | 40.5 | 44.1 | 0.444 | 21.5 |
| 300 | 44.2 | 48.8 | 0.485 | 21.0 |
| 400 | 45.6 | 51.3 | 0.503 | 20.5 |
| 600 | 46.7 | 54.7 | 0.518 | 19.6 |
| 900 | 47.2 | 59.0 | 0.529 | 18.2 |

Sources of the error bar on the first-order volume expansion of S8, added in quadrature
| Source | Arithmetic | Change (10⁻⁶/K) |
| --- | --- | --- |
| supercell, mesh and strain | 45.58 − 44.16 | 1.42 |
| the two theories | 48.80 − 44.16 | 4.64 |

Limits and warnings
No bar covers anharmonicity beyond the quasi-harmonic level or the functional's error.
The potential has no spins, so magnetic order, its heat capacity and its coupling to the lattice are left out.
In S8 45% of the rms force at 600 K isn't harmonic, so its values at that temperature and above are rough.
For Cl in S8 40% of the rms force isn't harmonic at 300 K, so that element's motion is rough from there.
No separate long-range electric term is added to the phonons, so the splitting of longitudinal from transverse optical modes is missing at Γ and rough near it.
Values above room temperature assume that the phase survives.

Wall time and hardware
The relaxation and the phonons at rest, under strain and at each volume, with their tests, in the learned potential, for S8 (40 atoms in the cell): 72 s on one H100 and 20 CPU cores, both shared with up to five other calculations.
